# The study of a defect in HSE06 for F2-1: Al2ZnW3O13

Its self-consistent runs, the preliminary ones and those for corrections included. Energies and band edges depend on the cutoff and k-points, and different programs and functionals share no zero. A gap that is reported also takes in k-points off these meshes
| Program | Functional | Cutoff (eV) | Cell | Å³/atom | k-points | Energy (eV) | Band edges on its mesh (eV) | Pressure (GPa) | Largest force (eV/Å) |
| --- | --- | --- | --- | --- | --- | --- | --- | --- | --- |
| Our DFT code | r2scan+rvv10 | 500 | Zn2Al4W6O26 | 11.398 | 14 | −85977.88746 | 6.9357 10.3846 | −0.395 | 0.1770 |
| Our DFT code | r2scan+rvv10 | 500 | Zn2Al4W6O26 | 11.394 | 14 | −85977.89150 | 6.9476 10.4104 | −0.003 | 0.0033 |
| Our DFT code | r2scan+rvv10 | 500 | Zn2Al4W6O26 | 11.394 | 51 | −85977.89151 | 6.9517 10.4099 | −0.003 | 0.0032 |
| Our DFT code | r2scan (the frozen core as stored) | 500 | Zn2Al4W6O26 | 11.394 | 14 | −86006.14272 | 6.9558 10.4203 | 1.048 | 0.0822 |
| Our DFT code | r2scan (the frozen core as stored) | 500 | Zn2Al4W6O26 | 11.394 | 51 | −86006.14273 | 6.9599 10.4198 | 1.048 | 0.0822 |
| Our DFT code | r2scan (the frozen core as stored) | 500 | Zn2Al4W6O26 | 11.394 | 51 | −86006.14273 | 6.9599 10.4198 |  |  |
| Our DFT code | hse06 (the frozen core as stored) | 500 | Zn2Al4W6O26 | 11.394 | 10 | −85872.16027 | 6.1865 10.7354 |  |  |
| Our DFT code | r2scan (the frozen core as stored) | 500 | Zn2Al4W6O26 | 11.394 | 26 | −86006.14266 | 6.9566 10.4223 | 1.048 | 0.0823 |
| VASP | r2scan | 420 | Zn2Al4W6O26 | 11.394 | 26 | −601.81022 |  | −1.178 | 0.1978 |
| VASP | r2scan+rvv10 | 420 | Zn2Al4W6O26 | 11.394 | 26 | −595.14415 |  | −2.239 | 0.2425 |
| Our DFT code | r2scan | 500 | Zn2Al4W6O26 | 11.394 | 14 | −86006.11657 | 6.9618 10.4290 | 1.253 | 0.0640 |
| Our DFT code | r2scan | 500 | Zn2Al4W6O26 | 11.394 | 51 | −86006.11658 | 6.9659 10.4285 | 1.253 | 0.0640 |
| Our DFT code | r2scan | 500 | Zn2Al4W6O26 | 11.394 | 14 | −86006.11657 | 6.9618 10.4290 |  |  |

Its other runs
| Program | Run | Functional | Cutoff or basis | Atoms | k-mesh | Charge | Energy (eV) | Levels round the gap (eV) |
| --- | --- | --- | --- | --- | --- | --- | --- | --- |
| VASP | supercell | pbesol | 300 eV | 114 | one point |  | −972.50772 | 2.394 2.396 5.375 5.388 |
| VASP | supercell | pbesol | 300 eV | 113 | one point | +2 | −970.91723 | 2.350 2.409 4.881 5.208 |
| VASP | supercell | pbesol | 300 eV | 113 | one point | +2 | −971.59194 | 2.374 2.425 4.887 5.323 |
| VASP | supercell | pbesol | 300 eV | 113 | one point | +2 | −971.94457 | 2.337 2.385 5.124 5.218 |
| VASP | supercell | pbesol | 300 eV | 113 | one point |  | −961.85366 | 2.330 4.998 5.342 5.364 |
| VASP | supercell | pbesol | 300 eV | 113 | one point |  | −961.85278 | 2.331 4.995 5.342 5.364 |
| VASP | supercell | pbesol | 300 eV | 113 | one point |  | −961.85254 | 2.330 5.000 5.341 5.363 |
| VASP | supercell | pbesol | 300 eV | 113 | one point | +1 | −967.03433 | 2.335 4.682 5.278 5.347; 2.307 2.336 5.260 5.337 |
| VASP | supercell | pbesol | 300 eV | 113 | one point | +1 | −967.03195 | 2.332 4.637 5.274 5.353; 2.304 2.334 5.248 5.337 |
| VASP | supercell | pbesol | 300 eV | 113 | one point | +1 | −967.03446 | 2.335 4.672 5.281 5.350; 2.306 2.336 5.258 5.339 |
| VASP | supercell | r2scan+rvv10 | 420 eV | 114 | one point |  | −1785.48186 | 1.746 1.753 5.111 5.131 |
| VASP | supercell | r2scan+rvv10 | 420 eV | 113 | one point | +2 | −1783.28750 | 1.689 1.748 4.878 4.959 |
| VASP | supercell | r2scan+rvv10 | 420 eV | 113 | one point |  | −1773.89050 | 1.698 4.613 5.068 5.098 |
| VASP | supercell | r2scan+rvv10 | 420 eV | 113 | one point | +1 | −1778.87205 | 1.685 3.913 5.015 5.099; 1.655 1.686 4.999 5.086 |
| VASP | supercell | pbesol | 300 eV | 114 | one point |  | −972.50619 | 2.393 2.397 5.372 5.387 |
| VASP | supercell | hse06 | 420 eV | 113 | one point | +2 | −1130.52885 | 0.953 1.006 5.191 5.271 |
| VASP | supercell | hse06 | 420 eV | 114 | one point |  | −1133.35701 | 0.997 1.006 5.409 5.424 |
| VASP | supercell | hse06 | 420 eV | 113 | one point | +1 | −1126.14232 | 0.943 3.335 5.292 5.390; 0.913 0.945 5.277 5.385 |
| VASP | supercell | hse06 | 420 eV | 113 | one point |  | −1120.97467 | 0.962 4.452 5.307 5.365 |
